# A search for the easiest hydrolysis for S1: MnAsTe4F

Its self-consistent runs, the preliminary ones and those for corrections included. Energies and band edges depend on the cutoff and k-points, and different programs and functionals share no zero
| Program | Functional | Cutoff (eV) | Cell | Å³/atom | k-points | Energy (eV) | Pressure (GPa) | Largest force (eV/Å) |
| --- | --- | --- | --- | --- | --- | --- | --- | --- |
| VASP | r2scan+rvv10 (spin) | 500 | Te6As4 | 30.894 | 9 | −208.63854 |  | 0.1947 |
| VASP | r2scan+rvv10 | 600 | Te6As4 | 29.605 | 9 | −208.73645 | −0.020 | 0.0151 |
| VASP | r2scan+rvv10 | 600 | Te6As4 | 29.605 | 29 | −208.77343 | −0.001 | 0.0974 |
| VASP | r2scan+rvv10 (spin) | 500 | Mn1Te2 | 28.590 | 12 | −67.66886 |  | 0.1102 |
| VASP | r2scan+rvv10 (spin) | 600 | Mn1Te2 | 26.371 | 24 | −67.75947 | −0.021 | 0.0014 |
| VASP | r2scan+rvv10 (spin) | 600 | Mn1Te2 | 26.341 | 24 | −67.75934 | −0.006 | 0.0045 |
| VASP | r2scan+rvv10 (spin) | 500 | Mn2Te4 | 26.341 | 78 | −135.31860 |  | 0.0930 |
| VASP | r2scan+rvv10 (spin) | 500 | Mn1Te2 | 26.341 | 65 | −67.76427 |  | 0.0198 |
| VASP | r2scan+rvv10 (spin) | 500 | Mn1Te2 | 26.341 | 50 | −67.76738 |  | 0.0297 |
| VASP | r2scan+rvv10 (spin) | 500 | Mn2Te4 | 26.341 | 25 | −135.35837 |  | 0.1748 |
| VASP | r2scan+rvv10 (spin) | 500 | Mn2Te4 | 26.341 | 66 | −135.28787 |  | 0.0666 |
| VASP | r2scan+rvv10 (spin) | 600 | Mn1Te2 | 26.341 | 173 | −67.77096 | 0.084 | 0.0044 |
| VASP | r2scan+rvv10 (spin) | 500 | Mn1Te2 | 28.590 | 40 | −67.71774 |  | 0.1965 |
| VASP | r2scan+rvv10 (spin) | 500 | Mn2Te4 | 28.590 | 78 | −135.26511 |  | 0.1144 |
| VASP | r2scan+rvv10 (spin) | 500 | Mn1Te2 | 28.590 | 65 | −67.71572 |  | 0.1742 |
| VASP | r2scan+rvv10 (spin) | 500 | Te1Mn1F2 | 21.337 | 10 | −54.59274 |  | 0.1096 |
| VASP | r2scan+rvv10 (spin) | 600 | Te1Mn1F2 | 20.417 | 14 | −54.68551 | 0.010 | 0.0028 |
| VASP | r2scan+rvv10 (spin) | 500 | Te2Mn2F4 | 20.417 | 31 | −109.35763 |  | 0.0177 |
| VASP | r2scan+rvv10 (spin) | 500 | Te1Mn1F2 | 20.417 | 28 | −54.68816 |  | 0.0008 |
| VASP | r2scan+rvv10 (spin) | 500 | Te1Mn1F2 | 20.417 | 21 | −54.67830 |  | 0.0007 |
| VASP | r2scan+rvv10 (spin) | 500 | Te2Mn2F4 | 20.417 | 14 | −109.37866 |  | 0.0117 |
| VASP | r2scan+rvv10 (spin) | 600 | Te1Mn1F2 | 20.417 | 160 | −54.66231 | 0.278 | 0.0032 |
| VASP | r2scan+rvv10 (spin) | 500 | Te1Mn1F1 | 21.511 | 13 | −48.25996 |  | 0.0753 |
| VASP | r2scan+rvv10 (spin) | 600 | Te1Mn1F1 | 20.163 | 28 | −48.33670 | −0.048 | 0.0054 |
| VASP | r2scan+rvv10 (spin) | 600 | Te1Mn1F1 | 20.076 | 24 | −48.37193 | 0.004 | 0.0092 |
| VASP | r2scan+rvv10 (spin) | 500 | Te2Mn2F2 | 20.076 | 86 | −96.71466 |  | 0.0775 |
| VASP | r2scan+rvv10 (spin) | 500 | Te1Mn1F1 | 20.076 | 69 | −48.35582 |  | 0.0443 |
| VASP | r2scan+rvv10 (spin) | 500 | Te1Mn1F1 | 20.076 | 54 | −48.34782 |  | 0.0445 |
| VASP | r2scan+rvv10 (spin) | 500 | Te2Mn2F2 | 20.076 | 27 | −96.70219 |  | 0.0545 |
| VASP | r2scan+rvv10 (spin) | 500 | Te2Mn2F2 | 20.076 | 92 | −96.71463 |  | 0.0662 |
| VASP | r2scan+rvv10 (spin) | 500 | Te4Mn4F4 | 20.076 | 49 | −193.27560 |  | 0.1136 |
| VASP | r2scan+rvv10 (spin) | 600 | Te2Mn2F2 | 19.985 | 22 | −96.79231 | 0.032 | 0.0029 |
| VASP | r2scan+rvv10 (spin) | 600 | Te2Mn2F2 | 19.985 | 112 | −96.79501 | 0.062 | 0.0182 |
| VASP | r2scan+rvv10 (spin) | 500 | Te1Mn1F1 | 21.511 | 50 | −48.29878 |  | 0.1389 |
| VASP | r2scan+rvv10 (spin) | 500 | Te2Mn2F2 | 21.511 | 78 | −96.65507 |  | 0.0660 |
| VASP | r2scan+rvv10 (spin) | 500 | Te1Mn1F1 | 21.511 | 58 | −48.31128 |  | 0.0370 |
| VASP | r2scan+rvv10 (spin) | 600 | Te2Mn2F2 | 19.527 | 21 | −96.81198 | −0.013 | 0.0303 |
| VASP | r2scan+rvv10 (spin) | 600 | Te2Mn2F2 | 19.453 | 26 | −96.83683 | 0.029 | 0.0064 |
| VASP | r2scan+rvv10 (spin) | 500 | Mn2F4 | 13.054 | 12 | −60.77166 |  | 0.0052 |
| VASP | r2scan+rvv10 (spin) | 600 | Mn2F4 | 12.962 | 12 | −60.76404 | −0.040 | 0.0031 |
| VASP | r2scan+rvv10 (spin) | 500 | Mn2F4 | 12.962 | 12 | −60.83609 |  | 0.0489 |
| VASP | r2scan+rvv10 (spin) | 500 | Mn2F4 | 12.962 | 12 | −60.77121 |  | 0.0065 |
| VASP | r2scan+rvv10 (spin) | 500 | Mn4F8 | 12.962 | 6 | −121.60784 |  | 0.0743 |
| VASP | r2scan+rvv10 (spin) | 500 | Mn4F8 | 12.962 | 14 | −121.60605 |  | 0.0508 |
| VASP | r2scan+rvv10 (spin) | 500 | Mn2F4 | 12.962 | 16 | −60.77453 |  | 0.0072 |
| VASP | r2scan+rvv10 (spin) | 500 | Mn4F8 | 12.962 | 9 | −121.54481 |  | 0.0379 |
| VASP | r2scan+rvv10 (spin) | 500 | Mn2F4 | 12.962 | 15 | −60.77092 |  | 0.0069 |
| VASP | r2scan+rvv10 (spin) | 600 | Mn2F4 | 12.962 | 36 | −60.82879 | −0.723 | 0.0454 |
| VASP | r2scan+rvv10 | 600 | O1H2 | 650.000 | 1 | −15.06425 | −0.002 | 0.0013 |
| VASP | r2scan+rvv10 | 600 | O1H2 | 650.000 | 1 | −15.06427 | −0.002 | 0.0012 |
| VASP | r2scan+rvv10 | 600 | Te1H2 | 650.000 | 1 | −31.05203 | −0.001 | 0.0012 |
| VASP | r2scan+rvv10 | 600 | Te1H2 | 650.000 | 1 | −31.05203 | −0.001 | 0.0011 |
| VASP | r2scan+rvv10 (spin) | 500 | Mn1H2O2 | 8.828 | 24 | −41.48008 |  | 0.0218 |
| VASP | r2scan+rvv10 (spin) | 600 | Mn1H2O2 | 8.667 | 17 | −41.49564 | 0.060 | 0.0021 |
| VASP | r2scan+rvv10 (spin) | 500 | Mn2H4O4 | 8.667 | 25 | −82.97698 |  | 0.0675 |
| VASP | r2scan+rvv10 (spin) | 500 | Mn1H2O2 | 8.667 | 24 | −41.48346 |  | 0.0635 |
| VASP | r2scan+rvv10 (spin) | 500 | Mn1H2O2 | 8.667 | 19 | −41.48296 |  | 0.0632 |
| VASP | r2scan+rvv10 (spin) | 500 | Mn2H4O4 | 8.667 | 12 | −82.97394 |  | 0.0547 |
| VASP | r2scan+rvv10 (spin) | 600 | Mn2H4O4 | 8.667 | 72 | −83.01029 | −0.256 | 0.0094 |
